# Permittivity and Born charges: Na2Cu4TeCl8, polymorph F1

The nominal charges in Na2Cu4TeCl8 are Na +1, Cu +2, Te -2 and Cl -1. F1-1 changed in the relaxation for its vibrations, so these results are of the changed structure.

Settings, polymorph F1 of Na2Cu4TeCl8
Our DFT code, 500 eV, 0 K, no spin or spin–orbit coupling; structure and forces: r²SCAN+rVV10; field response: r²SCAN
state that was run: F1-1
error bars cover: the field's k-mesh and the tests of the frequencies, but not the field's cutoff; never the functional's error or temperature
not calculated: relaxation of the cell's shape, conduction, anharmonicity

Permittivity, polymorph F1 of Na2Cu4TeCl8
gap in this run: 0.89 eV
ε∞ principal values, at zero frequency and with local fields: 3.769  4.138  4.783
ε∞ mean: 4.23 ± 0.02
static principal values: 5.87  9.03  10.93
static mean: 8.61 ± 0.30

Mean Born charges (e)
element  Z*     assumed for the formula
Na       +1.21  +1
Cl       -1.06  -1
Cu       +0.83  +2
Te       +2.78  -2

Modes that add most to the mean static permittivity
cm⁻¹   symmetry  adds  kinetic energy; motion
48.1   A         0.48  Cu 67%, Cl 27%
66.8   A         0.43  Cu 34%, Cl 31%, Na 26%
105.6  A         0.28  Cl 58%, Cu 20%, Na 18%
all 42 real polar modes: 4.38
highest polar frequencies, which may be of different modes: 319 cm⁻¹ transverse, 321 longitudinal

Wall time and hardware
Our DFT code, r²SCAN, ε∞ and the Born charges: 15 atoms (P1 at rest), 4×4×4 k-points, 500 eV, 8.6 min on 16 CPU threads (Intel(R) Xeon(R) Processor)
